# A search for the first reaction for F1-4: Cs5NaSb2O8

Its self-consistent runs, the preliminary ones and those for corrections included. Energies and band edges depend on the cutoff and k-points, and different programs and functionals share no zero
| Program | Functional | Cutoff (eV) | Cell | Å³/atom | k-points | Energy (eV) | Pressure (GPa) | Largest force (eV/Å) |
| --- | --- | --- | --- | --- | --- | --- | --- | --- |
| VASP | r2scan+rvv10 (spin) | 500 | Cs12Sb4O16 | 25.550 | 5 | −564.87356 |  | 0.0951 |
| VASP | r2scan+rvv10 | 600 | Cs12Sb4O16 | 24.922 | 3 | −564.91133 | −0.054 | 0.0094 |
| VASP | r2scan+rvv10 | 600 | Cs12Sb4O16 | 24.922 | 12 | −564.92032 | −0.058 | 0.0087 |
| VASP | r2scan+rvv10 (spin) | 500 | Na6Sb2O8 | 12.112 | 14 | −146.60357 |  | 0.0642 |
| VASP | r2scan+rvv10 | 600 | Na6Sb2O8 | 11.930 | 8 | −146.61776 | −0.022 | 0.0168 |
| VASP | r2scan+rvv10 | 600 | Na6Sb2O8 | 11.930 | 40 | −146.62027 | −0.018 | 0.0121 |
| VASP | r2scan+rvv10 | 600 | C1O2 | 650.000 | 1 | −25.19198 | −0.000 | 0.0070 |
| VASP | r2scan+rvv10 | 600 | C1O2 | 650.000 | 1 | −25.19197 | −0.000 | 0.0072 |
| VASP | r2scan+rvv10 (spin) | 500 | C4O8 | 17.268 | 4 | −101.83379 |  | 0.3835 |
| VASP | r2scan+rvv10 | 600 | C4O8 | 13.412 | 4 | −102.13508 | −0.073 | 0.0234 |
| VASP | r2scan+rvv10 | 600 | C4O8 | 13.446 | 4 | −102.13466 | −0.009 | 0.0006 |
| VASP | r2scan+rvv10 | 600 | C4O8 | 13.446 | 15 | −102.13500 | −0.185 | 0.0004 |
| VASP | r2scan+rvv10 (spin) | 500 | C4O8 | 14.733 | 6 | −102.00402 |  | 0.3249 |
| VASP | r2scan+rvv10 | 600 | C4O8 | 13.441 | 4 | −102.13432 | −0.038 | 0.0099 |
| VASP | r2scan+rvv10 | 600 | C4O8 | 13.441 | 15 | −102.13514 | −0.208 | 0.0097 |
| VASP | r2scan+rvv10 (spin) | 500 | C2O4 | 14.759 | 18 | −50.96311 |  | 0.3321 |
| VASP | r2scan+rvv10 | 600 | C2O4 | 13.429 | 15 | −51.01568 | −0.078 | 0.0307 |
| VASP | r2scan+rvv10 | 600 | C2O4 | 13.429 | 60 | −51.01582 | −0.232 | 0.0301 |
| VASP | r2scan+rvv10 (spin) | 500 | Cs8C4O12 | 21.572 | 6 | −364.88640 |  | 0.0937 |
| VASP | r2scan+rvv10 | 600 | Cs8C4O12 | 20.328 | 6 | −365.09173 | 0.018 | 0.0347 |
| VASP | r2scan+rvv10 | 600 | Cs8C4O12 | 20.328 | 17 | −365.09212 | −0.013 | 0.0327 |
| VASP | r2scan+rvv10 (spin) | 500 | Cs8Na4Sb12O36 | 15.364 | 4 | −842.33531 |  | 0.0736 |
| VASP | r2scan+rvv10 | 600 | Cs8Na4Sb12O36 | 15.153 | 2 | −842.37793 | 0.029 | 0.0109 |
| VASP | r2scan+rvv10 | 600 | Cs8Na4Sb12O36 | 15.153 | 4 | −842.39446 | 0.076 | 0.0135 |
| VASP | r2scan+rvv10 (spin) | 500 | Na2Sb2O6 | 13.012 | 10 | −110.12953 |  | 0.0407 |
| VASP | r2scan+rvv10 | 600 | Na2Sb2O6 | 12.789 | 5 | −110.14362 | −0.093 | 0.0133 |
| VASP | r2scan+rvv10 | 600 | Na2Sb2O6 | 12.789 | 35 | −110.14468 | −0.091 | 0.0143 |
